# More states and competing phases in DFT: Ca2Hf3Se8S24

DFT here is VASP in r²SCAN+rVV10.

S15, as DFT relaxed it:
P1; a 8.088, b 8.591, c 14.270, α 77.3, β 89.1, γ 74.1
Ca 0.263 0.814 0.471
Ca 0.886 0.326 0.475
Hf 0.840 0.073 0.305
Hf 0.613 0.528 0.697
Hf 0.778 0.773 0.501
Se 0.060 0.523 0.086
Se 0.519 0.651 0.030
Se 0.415 0.503 0.271
Se 0.188 0.186 0.982
Se 0.081 0.640 0.926
Se 0.282 0.800 0.926
Se 0.529 0.346 0.870
Se 0.823 0.204 0.105
S 0.664 0.045 0.169
S 0.732 0.466 0.865
S 0.293 0.682 0.685
S 0.698 0.379 0.302
S 0.044 0.597 0.441
S 0.867 0.748 0.328
S 0.538 0.011 0.396
S 0.660 0.822 0.669
S 0.078 0.227 0.310
S 0.674 0.068 0.868
S 0.157 0.989 0.285
S 0.877 0.099 0.793
S 0.325 0.469 0.637
S 0.192 0.309 0.728
S 0.594 0.578 0.508
S 0.922 0.993 0.491
S 0.033 0.017 0.046
S 0.322 0.097 0.692
S 0.252 0.132 0.543
S 0.887 0.633 0.672
S 0.445 0.723 0.169
S 0.270 0.284 0.097
S 0.766 0.244 0.661
S 0.449 0.204 0.467
Ca has 7 or 8 S at 2.75–3.28 Å; Hf has 7 S at 2.45–2.87 Å; Se has 1 to 7 S at 2.16–4.14 Å, counting non-bonded contacts; S–S contacts of 1.99–2.17 Å.

The relaxation of S15 on the coarser k-mesh, printed by the script:
step   energy/eV  volume/Å³  force/(eV/Å)  pressure/GPa  cycles
   1  -489.45093     918.59        0.3659         0.438       9
   2  -489.45225    937.074        0.3639         0.127      11
   3  -489.49937    932.947           0.1        -0.039      12
   4  -489.50078    924.553        0.0894          0.15      10
   5   -489.5097    929.401        0.0184         0.073      13

VASP's OSZICAR for S15, on the final 3×3×2 k-mesh:
       N       E                     dE             d eps       ncg     rms          rms(c)
DAV:   1    -0.489539326102E+03   -0.48954E+03   -0.91258E+00  3808   0.899E+00    0.527E+01
DAV:   2    -0.489536579063E+03    0.27470E-02   -0.67644E-01  5608   0.375E+00    0.451E+01
DAV:   3    -0.489782556870E+03   -0.24598E+00   -0.16436E+00  4992   0.360E+00    0.651E+01
DAV:   4    -0.489505621342E+03    0.27694E+00   -0.87657E-01  4944   0.297E+00    0.505E+00
DAV:   5    -0.489518976428E+03   -0.13355E-01   -0.16056E-01  4624   0.913E-01    0.484E+00
DAV:   6    -0.489518698794E+03    0.27763E-03   -0.81495E-03  5192   0.374E-01    0.180E+00
DAV:   7    -0.489518620114E+03    0.78680E-04   -0.13690E-03  4792   0.973E-02    0.382E-01
DAV:   8    -0.489518609526E+03    0.10588E-04   -0.15714E-04  4936   0.427E-02    0.394E-01
DAV:   9    -0.489518608909E+03    0.61701E-06   -0.87174E-06  2432   0.123E-02
   1 F= -.48951861E+03 E0= -.48951861E+03  d E =-.391506E-46

S16, as DFT relaxed it:
P1; a 8.376, b 8.957, c 13.836, α 74.9, β 87.0, γ 73.0
Ca 0.242 0.742 0.464
Ca 0.843 0.273 0.485
Hf 0.844 0.020 0.300
Hf 0.591 0.463 0.701
Hf 0.764 0.724 0.506
Se 0.002 0.660 0.915
Se 0.512 0.632 0.056
Se 0.259 0.702 0.253
Se 0.984 0.527 0.084
Se 0.087 0.874 0.940
Se 0.372 0.839 0.917
Se 0.483 0.270 0.875
Se 0.053 0.180 0.013
S 0.774 0.953 0.145
S 0.617 0.441 0.882
S 0.272 0.575 0.673
S 0.672 0.300 0.307
S 0.022 0.533 0.461
S 0.883 0.692 0.334
S 0.552 0.950 0.376
S 0.613 0.753 0.675
S 0.924 0.282 0.292
S 0.681 0.025 0.889
S 0.155 0.952 0.274
S 0.725 0.024 0.744
S 0.362 0.372 0.620
S 0.197 0.237 0.701
S 0.585 0.543 0.502
S 0.906 0.937 0.495
S 0.175 0.292 0.098
S 0.285 0.025 0.664
S 0.230 0.071 0.510
S 0.845 0.579 0.688
S 0.495 0.739 0.182
S 0.806 0.176 0.097
S 0.834 0.212 0.697
S 0.426 0.144 0.435
Ca has 6 or 7 S at 2.71–3.20 Å; Hf has 7 or 8 S at 2.47–2.79 Å; Se has 1 to 6 S at 2.18–4.06 Å, counting non-bonded contacts; S–S contacts of 2.02–2.17 Å.

The relaxation of S16 on the coarser k-mesh, printed by the script:
step   energy/eV  volume/Å³  force/(eV/Å)  pressure/GPa  cycles
   1  -489.44796    946.736        0.3135         0.394       9
   2   -489.4499    965.792        0.3176         0.065      10
   3  -489.50302    961.243        0.1407        -0.046      10
   4  -489.50637    954.435        0.1226         0.129      11
   5  -489.51328    957.905        0.0241         0.069      12

VASP's OSZICAR for S16, on the final 3×3×2 k-mesh:
       N       E                     dE             d eps       ncg     rms          rms(c)
DAV:   1    -0.489537090108E+03   -0.48954E+03   -0.92420E+00  3816   0.909E+00    0.502E+01
DAV:   2    -0.489522832048E+03    0.14258E-01   -0.70563E-01  5608   0.375E+00    0.452E+01
DAV:   3    -0.490093650066E+03   -0.57082E+00   -0.29921E+00  4984   0.486E+00    0.107E+02
DAV:   4    -0.489476318206E+03    0.61733E+00   -0.18828E+00  4904   0.433E+00    0.462E+00
DAV:   5    -0.489503403898E+03   -0.27086E-01   -0.30012E-01  4648   0.131E+00    0.679E+00
DAV:   6    -0.489503380990E+03    0.22907E-04   -0.14508E-02  5168   0.487E-01    0.356E+00
DAV:   7    -0.489503000310E+03    0.38068E-03   -0.18515E-03  5192   0.123E-01    0.121E+00
DAV:   8    -0.489502963897E+03    0.36413E-04   -0.37501E-04  5248   0.522E-02    0.270E-01
DAV:   9    -0.489502963332E+03    0.56456E-06   -0.25156E-05  2968   0.180E-02
   1 F= -.48950296E+03 E0= -.48950296E+03  d E =-.424569E-13

S17, as DFT relaxed it:
P1; a 8.386, b 8.893, c 13.970, α 72.2, β 82.8, γ 71.0
Ca 0.768 0.757 0.465
Ca 0.157 0.207 0.485
Hf 0.184 0.618 0.299
Hf 0.414 0.819 0.708
Hf 0.242 0.734 0.511
Se 0.952 0.281 0.049
Se 0.475 0.269 0.065
Se 0.750 0.985 0.251
Se 0.824 0.523 0.095
Se 0.850 0.334 0.891
Se 0.620 0.219 0.917
Se 0.521 0.852 0.884
Se 0.979 0.880 0.009
S 0.358 0.629 0.140
S 0.402 0.666 0.887
S 0.737 0.726 0.678
S 0.360 0.310 0.327
S 0.981 0.972 0.460
S 0.132 0.923 0.335
S 0.462 0.629 0.378
S 0.390 0.551 0.680
S 0.114 0.372 0.280
S 0.310 0.086 0.900
S 0.862 0.712 0.274
S 0.272 0.223 0.756
S 0.644 0.981 0.624
S 0.810 0.044 0.703
S 0.421 0.914 0.509
S 0.109 0.531 0.497
S 0.025 0.637 0.002
S 0.718 0.292 0.665
S 0.788 0.387 0.512
S 0.157 0.723 0.694
S 0.518 0.022 0.170
S 0.188 0.852 0.126
S 0.168 0.083 0.702
S 0.608 0.382 0.427
Ca has 7 S at 2.73–3.27 Å; Hf has 7 or 8 S at 2.47–2.80 Å; Se has 1 to 8 S at 2.10–4.32 Å, counting non-bonded contacts; S–S contacts of 2.01–2.18 Å.

The relaxation of S17 on the coarser k-mesh, printed by the script:
step   energy/eV  volume/Å³  force/(eV/Å)  pressure/GPa  cycles
   1  -489.46381     923.62        0.3283          0.43       9
   2  -489.47193    942.214        0.3343         0.061      10
   3  -489.52483    940.108        0.1999        -0.019      13
   4  -489.53547     934.75        0.1478         0.059      10
   5  -489.54602    936.462        0.1017         0.051      13
   6  -489.54919    937.588        0.0808         0.023      13
   7  -489.55039    938.101        0.0437         0.034      13
   8  -489.55045    938.365        0.1516          0.06      12
   9  -489.54998    937.959        0.1423         0.044      13
  10  -489.55106    937.674        0.0415         0.081      12
  11  -489.55146     937.88        0.0305         0.071      11

VASP's OSZICAR for S17, on the final 3×3×2 k-mesh:
       N       E                     dE             d eps       ncg     rms          rms(c)
DAV:   1    -0.489600836675E+03   -0.48960E+03   -0.91128E+00  3744   0.903E+00    0.498E+01
DAV:   2    -0.489595397406E+03    0.54393E-02   -0.68113E-01  5688   0.379E+00    0.449E+01
DAV:   3    -0.490096285679E+03   -0.50089E+00   -0.25942E+00  5016   0.459E+00    0.107E+02
DAV:   4    -0.489556863991E+03    0.53942E+00   -0.16387E+00  4976   0.411E+00    0.470E+00
DAV:   5    -0.489578685217E+03   -0.21821E-01   -0.24383E-01  4624   0.120E+00    0.654E+00
DAV:   6    -0.489578649614E+03    0.35603E-04   -0.11956E-02  5144   0.444E-01    0.351E+00
DAV:   7    -0.489578318746E+03    0.33087E-03   -0.16086E-03  5272   0.115E-01    0.126E+00
DAV:   8    -0.489578270565E+03    0.48181E-04   -0.37175E-04  5264   0.511E-02    0.502E-01
DAV:   9    -0.489578269374E+03    0.11913E-05   -0.35697E-05  3336   0.196E-02
   1 F= -.48957827E+03 E0= -.48957827E+03  d E =-.112623E-13

S18, as DFT relaxed it:
P1; a 8.552, b 8.719, c 13.905, α 78.7, β 82.7, γ 72.2
Ca 0.778 0.767 0.469
Ca 0.163 0.212 0.488
Hf 0.194 0.593 0.304
Hf 0.411 0.862 0.702
Hf 0.260 0.744 0.505
Se 0.901 0.351 0.068
Se 0.490 0.227 0.102
Se 0.781 0.973 0.259
Se 0.763 0.623 0.017
Se 0.879 0.218 0.940
Se 0.595 0.256 0.935
Se 0.488 0.931 0.880
Se 0.034 0.841 0.040
S 0.376 0.695 0.165
S 0.386 0.733 0.875
S 0.729 0.757 0.678
S 0.336 0.293 0.312
S 0.008 0.972 0.453
S 0.171 0.896 0.332
S 0.482 0.593 0.385
S 0.388 0.587 0.670
S 0.085 0.348 0.297
S 0.270 0.159 0.902
S 0.882 0.701 0.282
S 0.248 0.279 0.763
S 0.654 0.004 0.626
S 0.816 0.079 0.703
S 0.433 0.930 0.508
S 0.110 0.543 0.495
S 0.953 0.735 0.934
S 0.725 0.324 0.671
S 0.787 0.386 0.519
S 0.161 0.761 0.683
S 0.575 0.974 0.172
S 0.221 0.605 0.109
S 0.167 0.123 0.699
S 0.607 0.355 0.445
Ca has 7 S at 2.75–3.23 Å; Hf has 7 or 8 S at 2.46–2.84 Å; Se has 1 to 4 S at 2.17–4.17 Å, counting non-bonded contacts; S–S contacts of 2.01–2.17 Å.

The relaxation of S18 on the coarser k-mesh, printed by the script:
step   energy/eV  volume/Å³  force/(eV/Å)  pressure/GPa  cycles
   1  -489.39868    953.021        0.3452         0.412      10
   2  -489.40804    972.206        0.3423         0.079      10
   3  -489.46062    967.898        0.0635         0.016      10
   4  -489.46438    965.449        0.0335          0.08      12

VASP's OSZICAR for S18, on the final 3×3×2 k-mesh:
       N       E                     dE             d eps       ncg     rms          rms(c)
DAV:   1    -0.489518897867E+03   -0.48952E+03   -0.92251E+00  3792   0.908E+00    0.500E+01
DAV:   2    -0.489509717186E+03    0.91807E-02   -0.70176E-01  5640   0.376E+00    0.453E+01
DAV:   3    -0.490090623540E+03   -0.58091E+00   -0.29941E+00  5032   0.489E+00    0.112E+02
DAV:   4    -0.489464651289E+03    0.62597E+00   -0.19041E+00  4944   0.439E+00    0.424E+00
DAV:   5    -0.489490758813E+03   -0.26108E-01   -0.28838E-01  4704   0.130E+00    0.672E+00
DAV:   6    -0.489490936316E+03   -0.17750E-03   -0.13926E-02  5192   0.464E-01    0.362E+00
DAV:   7    -0.489490567871E+03    0.36844E-03   -0.16291E-03  5184   0.118E-01    0.132E+00
DAV:   8    -0.489490518356E+03    0.49515E-04   -0.44108E-04  5392   0.567E-02    0.390E-01
DAV:   9    -0.489490518892E+03   -0.53614E-06   -0.45661E-05  3576   0.206E-02
   1 F= -.48949052E+03 E0= -.48949052E+03  d E =-.117989E-11

S19, as DFT relaxed it:
P1; a 8.561, b 10.075, c 12.732, α 67.2, β 89.5, γ 68.2
Ca 0.585 0.253 0.935
Ca 0.123 0.955 0.155
Hf 0.127 0.676 0.865
Hf 0.003 0.060 0.818
Hf 0.114 0.337 0.863
Se 0.443 0.129 0.303
Se 0.692 0.444 0.669
Se 0.635 0.957 0.660
Se 0.569 0.622 0.028
Se 0.426 0.223 0.543
Se 0.334 0.061 0.869
Se 0.646 0.855 0.420
Se 0.186 0.850 0.427
S 0.348 0.112 0.026
S 0.278 0.494 0.771
S 0.421 0.497 0.008
S 0.865 0.871 0.934
S 0.246 0.887 0.747
S 0.033 0.468 0.004
S 0.978 0.344 0.673
S 0.758 0.028 0.178
S 0.111 0.802 0.010
S 0.857 0.162 0.222
S 0.925 0.196 0.953
S 0.677 0.211 0.732
S 0.130 0.639 0.463
S 0.287 0.165 0.436
S 0.510 0.490 0.316
S 0.936 0.052 0.397
S 0.752 0.415 0.410
S 0.005 0.924 0.675
S 0.879 0.669 0.238
S 0.874 0.595 0.844
S 0.551 0.827 0.584
S 0.898 0.442 0.285
S 0.480 0.690 0.177
S 0.119 0.633 0.301
Ca has 6 or 7 S at 2.74–3.15 Å; Hf has 6 to 8 S at 2.46–2.77 Å; Se has 1 or 2 S at 2.17–2.29 Å; S–S contacts of 2.02–2.12 Å.

The relaxation of S19 on the coarser k-mesh, printed by the script:
step   energy/eV  volume/Å³  force/(eV/Å)  pressure/GPa  cycles
   1  -489.36839    919.923        0.2305          0.42      10
   2  -489.36182    938.431        0.2429         0.084      12
   3  -489.40161    925.417        0.1166         0.035      10
   4  -489.40327    926.984        0.0905        -0.003      13
   5  -489.41028    924.784        0.0326         0.077      11
   6  -489.36503    924.784        0.0833         0.096      10
   7  -489.35023    943.386         0.089        -0.225      10
   8  -489.36926     927.87        0.0929         0.032      12
   9  -489.37292    927.941        0.0417         0.072      13
  10  -489.37545    928.139        0.0257         0.058      13

VASP's OSZICAR for S19, on the final 3×3×2 k-mesh:
       N       E                     dE             d eps       ncg     rms          rms(c)
DAV:   1    -0.489396490952E+03   -0.48940E+03   -0.94185E+00  3824   0.903E+00    0.497E+01
DAV:   2    -0.489392322981E+03    0.41680E-02   -0.65143E-01  5600   0.378E+00    0.442E+01
DAV:   3    -0.489694438531E+03   -0.30212E+00   -0.16583E+00  4984   0.380E+00    0.905E+01
DAV:   4    -0.489363817353E+03    0.33062E+00   -0.98719E-01  4960   0.329E+00    0.463E+00
DAV:   5    -0.489375767130E+03   -0.11950E-01   -0.12733E-01  4760   0.894E-01    0.575E+00
DAV:   6    -0.489375738802E+03    0.28328E-04   -0.60503E-03  5160   0.311E-01    0.316E+00
DAV:   7    -0.489375574601E+03    0.16420E-03   -0.54427E-04  5136   0.751E-02    0.181E+00
DAV:   8    -0.489375431692E+03    0.14291E-03   -0.36856E-04  5112   0.555E-02    0.361E-01
DAV:   9    -0.489375446294E+03   -0.14602E-04   -0.75187E-05  3808   0.243E-02    0.113E-01
DAV:  10    -0.489375446003E+03    0.29078E-06   -0.46393E-06  2320   0.121E-02
   1 F= -.48937545E+03 E0= -.48937545E+03  d E =-.326797E-35

S20, as DFT relaxed it:
P1; a 8.368, b 8.745, c 14.184, α 74.4, β 87.8, γ 70.7
Ca 0.211 0.746 0.471
Ca 0.841 0.281 0.483
Hf 0.797 0.058 0.301
Hf 0.588 0.478 0.698
Hf 0.736 0.740 0.492
Se 0.031 0.702 0.030
Se 0.537 0.670 0.044
Se 0.378 0.520 0.269
Se 0.198 0.421 0.067
Se 0.139 0.809 0.881
Se 0.359 0.897 0.926
Se 0.493 0.303 0.877
Se 0.034 0.113 0.041
S 0.647 0.069 0.146
S 0.635 0.474 0.870
S 0.261 0.610 0.679
S 0.652 0.360 0.310
S 0.997 0.555 0.434
S 0.829 0.731 0.317
S 0.507 0.993 0.377
S 0.615 0.773 0.661
S 0.027 0.197 0.308
S 0.694 0.043 0.900
S 0.112 0.958 0.287
S 0.718 0.021 0.762
S 0.335 0.397 0.630
S 0.182 0.255 0.713
S 0.562 0.552 0.503
S 0.875 0.950 0.493
S 0.064 0.346 0.960
S 0.287 0.037 0.677
S 0.211 0.090 0.527
S 0.847 0.582 0.670
S 0.436 0.740 0.180
S 0.786 0.226 0.115
S 0.826 0.205 0.696
S 0.395 0.176 0.450
Ca has 6 or 7 S at 2.73–3.14 Å; Hf has 7 or 8 S at 2.47–2.78 Å; Se has 1 to 7 S at 2.14–4.15 Å, counting non-bonded contacts; S–S contacts of 2.01–2.17 Å.

The relaxation of S20 on the coarser k-mesh, printed by the script:
step   energy/eV  volume/Å³  force/(eV/Å)  pressure/GPa  cycles
   1  -489.41292    931.694         0.304         0.423       9
   2  -489.41839    950.449        0.3041         0.085      11
   3  -489.46468    943.152        0.0472         0.033      10
   4  -489.46631    941.731         0.033          0.09      12

VASP's OSZICAR for S20, on the final 3×3×2 k-mesh:
       N       E                     dE             d eps       ncg     rms          rms(c)
DAV:   1    -0.489501532278E+03   -0.48950E+03   -0.91781E+00  3784   0.903E+00    0.505E+01
DAV:   2    -0.489494952003E+03    0.65803E-02   -0.69380E-01  5640   0.381E+00    0.450E+01
DAV:   3    -0.489952310224E+03   -0.45736E+00   -0.25574E+00  5056   0.438E+00    0.965E+01
DAV:   4    -0.489456007815E+03    0.49630E+00   -0.15706E+00  4944   0.385E+00    0.512E+00
DAV:   5    -0.489476878359E+03   -0.20871E-01   -0.23279E-01  4656   0.117E+00    0.612E+00
DAV:   6    -0.489476870054E+03    0.83050E-05   -0.11570E-02  5184   0.435E-01    0.315E+00
DAV:   7    -0.489476599164E+03    0.27089E-03   -0.14882E-03  5056   0.105E-01    0.960E-01
DAV:   8    -0.489476571819E+03    0.27345E-04   -0.29669E-04  5312   0.482E-02    0.427E-01
DAV:   9    -0.489476568051E+03    0.37672E-05   -0.16656E-05  2592   0.147E-02
   1 F= -.48947657E+03 E0= -.48947657E+03  d E =-.384972E-11

S21, as DFT relaxed it:
P1; a 8.366, b 8.884, c 13.976, α 75.7, β 88.5, γ 72.6
Ca 0.234 0.748 0.464
Ca 0.838 0.282 0.485
Hf 0.830 0.029 0.301
Hf 0.594 0.478 0.701
Hf 0.758 0.734 0.503
Se 0.075 0.620 0.899
Se 0.513 0.652 0.059
Se 0.246 0.706 0.253
Se 0.011 0.522 0.066
Se 0.105 0.868 0.904
Se 0.388 0.864 0.919
Se 0.491 0.295 0.877
Se 0.053 0.141 0.029
S 0.743 0.968 0.148
S 0.630 0.466 0.878
S 0.273 0.595 0.672
S 0.660 0.312 0.307
S 0.016 0.540 0.459
S 0.871 0.699 0.333
S 0.541 0.963 0.376
S 0.618 0.769 0.671
S 0.913 0.293 0.293
S 0.693 0.047 0.893
S 0.143 0.956 0.279
S 0.724 0.036 0.751
S 0.358 0.386 0.622
S 0.196 0.252 0.700
S 0.578 0.552 0.503
S 0.900 0.947 0.494
S 0.177 0.271 0.102
S 0.288 0.039 0.662
S 0.225 0.083 0.510
S 0.849 0.590 0.683
S 0.483 0.745 0.190
S 0.798 0.181 0.102
S 0.832 0.220 0.696
S 0.416 0.158 0.435
Ca has 7 S at 2.72–3.30 Å; Hf has 7 or 8 S at 2.48–2.78 Å; Se has 1 to 6 S at 2.18–4.15 Å, counting non-bonded contacts; S–S contacts of 2.02–2.17 Å.

The relaxation of S21 on the coarser k-mesh, printed by the script:
step   energy/eV  volume/Å³  force/(eV/Å)  pressure/GPa  cycles
   1  -489.41875    949.577         0.325         0.393      11
   2  -489.42267     968.69        0.3191         0.044      12
   3  -489.48018    960.859        0.1113         0.003      10
   4  -489.48634    958.376        0.0515         0.077      12
   5  -489.48972    959.355        0.0289         0.055      12

VASP's OSZICAR for S21, on the final 3×3×2 k-mesh:
       N       E                     dE             d eps       ncg     rms          rms(c)
DAV:   1    -0.489517134144E+03   -0.48952E+03   -0.92672E+00  3816   0.910E+00    0.503E+01
DAV:   2    -0.489505312680E+03    0.11821E-01   -0.72076E-01  5632   0.376E+00    0.453E+01
DAV:   3    -0.490140806790E+03   -0.63549E+00   -0.33298E+00  5000   0.508E+00    0.109E+02
DAV:   4    -0.489453084470E+03    0.68772E+00   -0.20917E+00  4896   0.457E+00    0.498E+00
DAV:   5    -0.489484402677E+03   -0.31318E-01   -0.35127E-01  4672   0.140E+00    0.698E+00
DAV:   6    -0.489484425978E+03   -0.23301E-04   -0.16669E-02  5128   0.520E-01    0.374E+00
DAV:   7    -0.489484047802E+03    0.37818E-03   -0.19863E-03  5160   0.129E-01    0.144E+00
DAV:   8    -0.489483994621E+03    0.53181E-04   -0.46144E-04  5360   0.583E-02    0.335E-01
DAV:   9    -0.489483992573E+03    0.20477E-05   -0.37997E-05  3440   0.197E-02
   1 F= -.48948399E+03 E0= -.48948399E+03  d E =-.102422E-13

S23, as DFT relaxed it:
P1; a 8.162, b 8.665, c 14.219, α 77.5, β 89.8, γ 74.4
Ca 0.259 0.797 0.459
Ca 0.863 0.316 0.473
Hf 0.837 0.048 0.295
Hf 0.600 0.522 0.692
Hf 0.769 0.767 0.500
Se 0.050 0.533 0.074
Se 0.487 0.632 0.030
Se 0.260 0.693 0.262
Se 0.180 0.192 0.975
Se 0.084 0.651 0.917
Se 0.470 0.760 0.158
Se 0.512 0.343 0.864
Se 0.813 0.192 0.092
S 0.673 0.018 0.153
S 0.715 0.461 0.862
S 0.283 0.675 0.676
S 0.693 0.343 0.297
S 0.025 0.583 0.444
S 0.850 0.726 0.328
S 0.535 0.994 0.385
S 0.650 0.814 0.666
S 0.956 0.302 0.288
S 0.656 0.066 0.864
S 0.152 0.956 0.271
S 0.859 0.097 0.792
S 0.317 0.465 0.626
S 0.183 0.302 0.712
S 0.586 0.572 0.504
S 0.921 0.982 0.481
S 0.031 0.020 0.034
S 0.286 0.787 0.921
S 0.242 0.125 0.525
S 0.874 0.626 0.672
S 0.315 0.095 0.674
S 0.253 0.291 0.093
S 0.750 0.239 0.658
S 0.428 0.199 0.443
Ca has 7 or 8 S at 2.75–3.24 Å; Hf has 7 S at 2.46–2.88 Å; Se has 1 to 4 S at 2.16–3.70 Å, counting non-bonded contacts; S–S contacts of 1.99–2.18 Å.

The relaxation of S23 on the coarser k-mesh, printed by the script:
step   energy/eV  volume/Å³  force/(eV/Å)  pressure/GPa  cycles
   1  -489.40393    935.369        0.3765         0.412       9
   2  -489.40553    954.198        0.3723         0.085       9
   3  -489.45882    946.914        0.0781         0.041      10
   4  -489.45755    943.816        0.1143         0.058      11
   5  -489.46398    943.975        0.0335         0.079      13

VASP's OSZICAR for S23, on the final 3×3×2 k-mesh:
       N       E                     dE             d eps       ncg     rms          rms(c)
DAV:   1    -0.489514632063E+03   -0.48951E+03   -0.92690E+00  3816   0.906E+00    0.509E+01
DAV:   2    -0.489495090687E+03    0.19541E-01   -0.71104E-01  5640   0.374E+00    0.456E+01
DAV:   3    -0.490018284381E+03   -0.52319E+00   -0.28810E+00  5008   0.468E+00    0.100E+02
DAV:   4    -0.489452100702E+03    0.56618E+00   -0.17678E+00  5016   0.413E+00    0.390E+00
DAV:   5    -0.489475472214E+03   -0.23372E-01   -0.26299E-01  4624   0.121E+00    0.588E+00
DAV:   6    -0.489475634509E+03   -0.16230E-03   -0.13393E-02  5160   0.464E-01    0.283E+00
DAV:   7    -0.489475391257E+03    0.24325E-03   -0.14484E-03  5144   0.109E-01    0.114E+00
DAV:   8    -0.489475349237E+03    0.42020E-04   -0.34013E-04  5168   0.500E-02    0.317E-01
DAV:   9    -0.489475350315E+03   -0.10777E-05   -0.30693E-05  3208   0.179E-02
   1 F= -.48947535E+03 E0= -.48947535E+03  d E =-.611612E-18

S24, as DFT relaxed it:
P1; a 8.192, b 8.638, c 14.667, α 76.3, β 79.6, γ 73.6
Ca 0.749 0.731 0.481
Ca 0.141 0.201 0.488
Hf 0.187 0.598 0.314
Hf 0.376 0.831 0.710
Hf 0.229 0.735 0.515
Se 0.872 0.342 0.068
Se 0.689 0.029 0.013
Se 0.793 0.003 0.246
Se 0.814 0.574 0.136
Se 0.762 0.435 0.923
Se 0.540 0.296 0.952
Se 0.449 0.857 0.893
Se 0.233 0.061 0.968
S 0.324 0.754 0.168
S 0.314 0.685 0.873
S 0.699 0.699 0.689
S 0.337 0.298 0.321
S 0.975 0.961 0.462
S 0.164 0.901 0.349
S 0.477 0.588 0.400
S 0.332 0.562 0.674
S 0.077 0.349 0.306
S 0.204 0.279 0.855
S 0.871 0.727 0.294
S 0.047 0.250 0.770
S 0.657 0.950 0.646
S 0.783 0.047 0.730
S 0.415 0.919 0.522
S 0.082 0.532 0.496
S 0.020 0.690 0.060
S 0.655 0.283 0.690
S 0.749 0.356 0.544
S 0.108 0.748 0.686
S 0.588 0.015 0.166
S 0.247 0.579 0.126
S 0.224 0.139 0.669
S 0.577 0.341 0.461
Ca has 7 S at 2.75–3.27 Å; Hf has 7 or 8 S at 2.46–2.86 Å; Se has 1 to 5 S at 2.18–4.16 Å, counting non-bonded contacts; S–S contacts of 2.01–2.17 Å.

The relaxation of S24 on the coarser k-mesh, printed by the script:
step   energy/eV  volume/Å³  force/(eV/Å)  pressure/GPa  cycles
   1  -489.38851    947.773        0.3084         0.425       9
   2  -489.39539    966.854        0.3072         0.098      11
   3  -489.44224    962.645         0.059         0.005      10
   4  -489.44476    958.605        0.0896         0.094      12
   5   -489.4483    960.092        0.0227         0.065      13

VASP's OSZICAR for S24, on the final 3×3×2 k-mesh:
       N       E                     dE             d eps       ncg     rms          rms(c)
DAV:   1    -0.489484350610E+03   -0.48948E+03   -0.92928E+00  3888   0.911E+00    0.503E+01
DAV:   2    -0.489473930288E+03    0.10420E-01   -0.71640E-01  5608   0.373E+00    0.454E+01
DAV:   3    -0.490030943310E+03   -0.55701E+00   -0.29784E+00  5056   0.495E+00    0.106E+02
DAV:   4    -0.489427835941E+03    0.60311E+00   -0.18846E+00  4984   0.436E+00    0.437E+00
DAV:   5    -0.489452744354E+03   -0.24908E-01   -0.27073E-01  4696   0.127E+00    0.633E+00
DAV:   6    -0.489453004625E+03   -0.26027E-03   -0.12905E-02  5088   0.455E-01    0.327E+00
DAV:   7    -0.489452711884E+03    0.29274E-03   -0.13730E-03  5240   0.116E-01    0.127E+00
DAV:   8    -0.489452653521E+03    0.58363E-04   -0.39390E-04  5152   0.534E-02    0.234E-01
DAV:   9    -0.489452655845E+03   -0.23240E-05   -0.41808E-05  3416   0.200E-02
   1 F= -.48945266E+03 E0= -.48945266E+03  d E =-.627187E-26

S25, as DFT relaxed it:
P1; a 8.409, b 8.921, c 13.878, α 75.4, β 88.0, γ 71.5
Ca 0.223 0.766 0.461
Ca 0.832 0.297 0.483
Hf 0.816 0.047 0.298
Hf 0.584 0.496 0.698
Hf 0.748 0.752 0.501
Se 0.007 0.727 0.001
Se 0.527 0.663 0.058
Se 0.242 0.718 0.251
Se 0.003 0.500 0.953
Se 0.160 0.830 0.869
Se 0.381 0.895 0.930
Se 0.476 0.318 0.873
Se 0.018 0.128 0.017
S 0.690 0.009 0.147
S 0.606 0.492 0.876
S 0.261 0.614 0.671
S 0.651 0.331 0.307
S 0.007 0.559 0.453
S 0.858 0.721 0.327
S 0.527 0.983 0.375
S 0.608 0.787 0.669
S 0.904 0.307 0.289
S 0.683 0.068 0.898
S 0.130 0.971 0.272
S 0.722 0.049 0.756
S 0.348 0.407 0.619
S 0.189 0.274 0.700
S 0.570 0.571 0.500
S 0.889 0.963 0.492
S 0.155 0.264 0.066
S 0.282 0.059 0.664
S 0.213 0.102 0.512
S 0.839 0.604 0.682
S 0.482 0.752 0.192
S 0.772 0.205 0.101
S 0.826 0.235 0.698
S 0.397 0.179 0.433
Ca has 7 S at 2.73–3.25 Å; Hf has 7 or 8 S at 2.47–2.79 Å; Se has 1 to 6 S at 2.15–4.03 Å, counting non-bonded contacts; S–S contacts of 2.01–2.17 Å.

The relaxation of S25 on the coarser k-mesh, printed by the script:
step   energy/eV  volume/Å³  force/(eV/Å)  pressure/GPa  cycles
   1  -489.39291    940.657        0.3344         0.426       9
   2  -489.40625    959.595         0.325         0.064      11
   3  -489.46533    954.573        0.0445         0.051      10
   4  -489.46902    953.858        0.0311         0.062      13

VASP's OSZICAR for S25, on the final 3×3×2 k-mesh:
       N       E                     dE             d eps       ncg     rms          rms(c)
DAV:   1    -0.489491640052E+03   -0.48949E+03   -0.91964E+00  3736   0.906E+00    0.504E+01
DAV:   2    -0.489482339340E+03    0.93007E-02   -0.68627E-01  5664   0.377E+00    0.452E+01
DAV:   3    -0.490017076831E+03   -0.53474E+00   -0.28789E+00  4976   0.474E+00    0.102E+02
DAV:   4    -0.489437794715E+03    0.57928E+00   -0.17749E+00  4920   0.423E+00    0.495E+00
DAV:   5    -0.489463292619E+03   -0.25498E-01   -0.29095E-01  4616   0.128E+00    0.626E+00
DAV:   6    -0.489463284391E+03    0.82278E-05   -0.13938E-02  5168   0.486E-01    0.324E+00
DAV:   7    -0.489462997701E+03    0.28669E-03   -0.18392E-03  5104   0.119E-01    0.984E-01
DAV:   8    -0.489462974966E+03    0.22735E-04   -0.33313E-04  5312   0.509E-02    0.500E-01
DAV:   9    -0.489462973168E+03    0.17988E-05   -0.25299E-05  2976   0.177E-02
   1 F= -.48946297E+03 E0= -.48946297E+03  d E =-.136753E-12

S26, as DFT relaxed it:
P1; a 8.485, b 8.765, c 14.046, α 73.9, β 87.7, γ 72.7
Ca 0.217 0.743 0.472
Ca 0.824 0.284 0.489
Hf 0.817 0.042 0.303
Hf 0.575 0.474 0.704
Hf 0.741 0.738 0.506
Se 0.052 0.688 0.020
Se 0.511 0.662 0.062
Se 0.235 0.707 0.257
Se 0.891 0.576 0.948
Se 0.158 0.817 0.870
Se 0.377 0.888 0.925
Se 0.482 0.274 0.884
Se 0.074 0.154 0.067
S 0.726 0.994 0.148
S 0.581 0.479 0.879
S 0.257 0.586 0.680
S 0.659 0.330 0.309
S 0.996 0.543 0.462
S 0.853 0.708 0.335
S 0.532 0.974 0.375
S 0.602 0.772 0.671
S 0.910 0.302 0.297
S 0.704 0.038 0.910
S 0.130 0.959 0.283
S 0.728 0.016 0.770
S 0.343 0.383 0.623
S 0.180 0.244 0.699
S 0.560 0.556 0.507
S 0.888 0.948 0.497
S 0.033 0.336 0.920
S 0.271 0.031 0.660
S 0.213 0.085 0.506
S 0.827 0.587 0.686
S 0.462 0.763 0.188
S 0.806 0.198 0.111
S 0.815 0.217 0.701
S 0.400 0.169 0.433
Ca has 7 S at 2.74–3.23 Å; Hf has 7 or 8 S at 2.47–2.76 Å; Se has 1 to 6 S at 2.17–3.99 Å, counting non-bonded contacts; S–S contacts of 2.02–2.17 Å.

The relaxation of S26 on the coarser k-mesh, printed by the script:
step   energy/eV  volume/Å³  force/(eV/Å)  pressure/GPa  cycles
   1  -489.43206     946.88        0.2985           0.4      11
   2  -489.43808    965.943        0.2879         0.054      11
   3  -489.48464    962.909        0.0943         0.013      12
   4  -489.49014    957.921        0.0802         0.076      10
   5  -489.49416    957.507         0.031         0.085      13

VASP's OSZICAR for S26, on the final 3×3×2 k-mesh:
       N       E                     dE             d eps       ncg     rms          rms(c)
DAV:   1    -0.489518361428E+03   -0.48952E+03   -0.91798E+00  3744   0.902E+00    0.502E+01
DAV:   2    -0.489501157900E+03    0.17204E-01   -0.64552E-01  5616   0.371E+00    0.447E+01
DAV:   3    -0.489944339902E+03   -0.44318E+00   -0.24202E+00  5008   0.436E+00    0.949E+01
DAV:   4    -0.489462800842E+03    0.48154E+00   -0.14898E+00  4904   0.383E+00    0.504E+00
DAV:   5    -0.489484739614E+03   -0.21939E-01   -0.24274E-01  4640   0.118E+00    0.646E+00
DAV:   6    -0.489484500123E+03    0.23949E-03   -0.11579E-02  5128   0.432E-01    0.352E+00
DAV:   7    -0.489484131283E+03    0.36884E-03   -0.17564E-03  5144   0.115E-01    0.124E+00
DAV:   8    -0.489484092696E+03    0.38587E-04   -0.37897E-04  5272   0.524E-02    0.406E-01
DAV:   9    -0.489484091358E+03    0.13387E-05   -0.28420E-05  3016   0.182E-02
   1 F= -.48948409E+03 E0= -.48948409E+03  d E =-.446242E-58

S27, as DFT relaxed it:
P1; a 8.325, b 8.753, c 14.222, α 75.0, β 87.9, γ 71.3
Ca 0.227 0.792 0.472
Ca 0.856 0.327 0.476
Hf 0.813 0.091 0.303
Hf 0.605 0.511 0.695
Hf 0.751 0.778 0.497
Se 0.026 0.556 0.083
Se 0.483 0.672 0.027
Se 0.385 0.531 0.272
Se 0.253 0.302 0.093
Se 0.053 0.683 0.922
Se 0.241 0.838 0.924
Se 0.509 0.320 0.865
Se 0.012 0.050 0.042
S 0.653 0.082 0.158
S 0.672 0.470 0.870
S 0.278 0.648 0.678
S 0.666 0.395 0.303
S 0.015 0.595 0.440
S 0.848 0.766 0.322
S 0.521 0.027 0.384
S 0.622 0.804 0.666
S 0.038 0.241 0.309
S 0.689 0.057 0.869
S 0.130 0.002 0.288
S 0.732 0.067 0.727
S 0.347 0.438 0.627
S 0.194 0.300 0.713
S 0.577 0.591 0.501
S 0.889 0.993 0.494
S 0.154 0.222 0.980
S 0.294 0.079 0.680
S 0.225 0.128 0.532
S 0.859 0.626 0.672
S 0.417 0.748 0.164
S 0.802 0.229 0.111
S 0.849 0.250 0.685
S 0.415 0.209 0.457
Ca has 7 S at 2.75–3.26 Å; Hf has 7 or 8 S at 2.48–2.81 Å; Se has 1 to 5 S at 2.19–4.19 Å, counting non-bonded contacts; S–S contacts of 2.01–2.16 Å.

The relaxation of S27 on the coarser k-mesh, printed by the script:
step   energy/eV  volume/Å³  force/(eV/Å)  pressure/GPa  cycles
   1  -489.39864    942.445        0.3301         0.393       9
   2  -489.39291    961.409         0.323         0.096      11
   3  -489.44075    952.066        0.2207        -0.032      11
   4  -489.45313    947.586         0.143         0.057      10
   5  -489.46427     946.94        0.0254         0.083      11

VASP's OSZICAR for S27, on the final 3×3×2 k-mesh:
       N       E                     dE             d eps       ncg     rms          rms(c)
DAV:   1    -0.489504375458E+03   -0.48950E+03   -0.92229E+00  3840   0.907E+00    0.507E+01
DAV:   2    -0.489490451200E+03    0.13924E-01   -0.67856E-01  5592   0.377E+00    0.451E+01
DAV:   3    -0.489960277787E+03   -0.46983E+00   -0.26684E+00  4984   0.443E+00    0.935E+01
DAV:   4    -0.489448668764E+03    0.51161E+00   -0.16135E+00  4912   0.387E+00    0.533E+00
DAV:   5    -0.489471482578E+03   -0.22814E-01   -0.25662E-01  4656   0.121E+00    0.611E+00
DAV:   6    -0.489471535713E+03   -0.53135E-04   -0.13077E-02  5168   0.471E-01    0.296E+00
DAV:   7    -0.489471330040E+03    0.20567E-03   -0.16077E-03  5048   0.110E-01    0.718E-01
DAV:   8    -0.489471315283E+03    0.14757E-04   -0.21534E-04  5256   0.431E-02    0.428E-01
DAV:   9    -0.489471311606E+03    0.36765E-05   -0.10991E-05  2568   0.129E-02
   1 F= -.48947131E+03 E0= -.48947131E+03  d E =-.521390E-14
